# X-ray absorption at the K edges: Na4Tl2Zn12Ag3Hg3Au36, polymorph F1 (part 1 of 2)

The nominal charges in Na4Tl2Zn12Ag3Hg3Au36 are Na +1, Tl +1, Zn +2, Ag +1, Hg +1 and Au -1.

At a K edge an X-ray lifts a 1s electron into the empty states that have p character at the same atom. The edge's place follows the atom's charge, and its shape the neighbours' arrangement, so it is a fingerprint of the site that needs no long-range order. An electron-loss spectrum at small angles has the same shape.

The hole pulls those states down, so it is put in. For each absorbing site a supercell is converged in r²SCAN at a cutoff of 450 eV, with the atoms held and one electron taken from that atom's 1s shell. With that density held, many more bands are found on a mesh at least as fine, and VASP sums the dipole transitions into the imaginary permittivity ε₂. It prints that multiplied by the factor CH_AMPLIFICATION, and the cross-section is σ = ωε₂V/c, with V the supercell's volume.

A transition's energy is the cost of making the hole, plus the empty level's own energy, which in a metal is counted from the Fermi level. That holds a constant of the absorber's PAW file, so only differences between crystals have meaning. The absorbing atom can have a fuller PAW file than the others, with its hole or without, so one supercell's energy and count of electrons can differ from one absorbing element to the next. The holes are made on sites that are picked to differ in the ground state's core levels and in neighbours, and each stands for the sites that are most like it in both. Quadrupole transitions, spin–orbit coupling, vibrations, multiplets and the hole's lifetime are left out.

Ordering of polymorph F1: F1-1, P1, 60 atoms, standing for orderings with 83% of the polymorph's weight at 300 K. Taken as metals: Na4Tl2Zn12Ag3Hg3Au36, ZnAu3, Zn3Au5, NaAu2, AgAu, NaTlHg4, Tl.

For reference, ZnAu3, Zn3Au5, NaAu2, AgAu, NaTlHg4 and Tl are relaxed in the same way and put through the same calculation. They made up the lowest mixture of competing phases at 0 K in the learned potential of the structure search. DFT may favour another mixture, so a sample that split could hold other phases, with other spectra.

## Na4Tl2Zn12Ag3Hg3Au36, polymorph F1, ordering F1-1

Within 0.02 Å its space group is P1, and its cell of 60 atoms has these vectors in Å, which fix x, y and z: a₁ = (9.6594, 0.0049, 0.0043); a₂ = (1.8412, 10.4243, 0.0087); a₃ = (2.8063, 0.6304, 10.2091). Each atom's number in VASP's tables for this cell (a supercell has its own), its site and its fractional coordinates are:

```
  1 Na1   0.36267 0.17494 0.01716
  2 Na2   0.30354 0.15257 0.64959
  3 Na3   0.96678 0.49092 0.32396
  4 Na4   0.63664 0.82230 0.98284
  5 Zn1   0.69833 0.36789 0.86240
  6 Zn2   0.96655 0.96606 0.80784
  7 Zn3   0.86726 0.19894 0.02778
  8 Zn4   0.80252 0.13070 0.63710
  9 Zn5   0.36394 0.69983 0.53124
 10 Zn6   0.63514 0.30401 0.47387
 11 Zn7   0.53033 0.53100 0.69524
 12 Zn8   0.46981 0.46986 0.30466
 13 Zn9   0.03692 0.03465 0.19442
 14 Zn10  0.30120 0.63431 0.14192
 15 Zn11  0.19696 0.86590 0.36234
 16 Zn12  0.13693 0.79640 0.97275
 17 Ag1   0.02456 0.51352 0.68034
 18 Ag2   0.86445 0.67722 0.51528
 19 Ag3   0.69880 0.83870 0.35154
 20 Au1   0.58225 0.27785 0.10294
 21 Au2   0.08658 0.04977 0.56474
 22 Au3   0.91974 0.22412 0.40098
 23 Au4   0.75187 0.10820 0.27115
 24 Au5   0.69928 0.09852 0.89924
 25 Au6   0.96244 0.23198 0.76511
 26 Au7   0.43989 0.22338 0.37791
 27 Au8   0.22389 0.11699 0.29597
 28 Au9   0.53840 0.26572 0.73263
 29 Au10  0.13367 0.06404 0.93267
 30 Au11  0.27347 0.38657 0.21129
 31 Au12  0.39438 0.94518 0.46070
 32 Au13  0.24250 0.60880 0.76893
 33 Au14  0.75341 0.38854 0.23205
 34 Au15  0.58745 0.56084 0.06227
 35 Au16  0.41477 0.44169 0.93968
 36 Au17  0.36730 0.43354 0.56400
 37 Au18  0.63804 0.56920 0.43529
 38 Au19  0.10668 0.55245 0.04800
 39 Au20  0.89057 0.45055 0.95849
 40 Au21  0.19623 0.59902 0.40354
 41 Au22  0.80336 0.40581 0.60013
 42 Au23  0.93891 0.71942 0.87788
 43 Au24  0.05789 0.28285 0.12985
 44 Au25  0.91124 0.93902 0.43537
 45 Au26  0.42218 0.71938 0.89365
 46 Au27  0.25277 0.88710 0.72982
 47 Au28  0.07565 0.77353 0.60426
 48 Au29  0.02820 0.76050 0.23887
 49 Au30  0.29733 0.89556 0.10040
 50 Au31  0.77304 0.88518 0.70945
 51 Au32  0.56567 0.77743 0.62048
 52 Au33  0.87260 0.92998 0.06814
 53 Au34  0.46559 0.73086 0.27133
 54 Au35  0.60641 0.05387 0.53987
 55 Au36  0.72872 0.61519 0.78793
 56 Hg1   0.13326 0.32779 0.49260
 57 Hg2   0.80000 0.65983 0.15764
 58 Hg3   0.46788 0.98962 0.81813
 59 Tl1   0.53146 0.00724 0.18376
 60 Tl2   0.19517 0.33996 0.84751
```

| Site | Atoms in the cell | Neighbours (within 1.2 times either atom's nearest, as they are or scaled by covalent radii, with no atom but hydrogen between; a cation among anions lists only those) |
| --- | --- | --- |
| Na1 | 1 | 9 Au at 2.92–3.19 Å |
| Na2 | 1 | 9 Au at 2.90–3.19 Å |
| Na3 | 1 | 9 Au at 2.91–3.08 Å |
| Na4 | 1 | 9 Au at 2.89–3.21 Å |
| Zn1 | 1 | 9 Au at 2.64–2.96 Å |
| Zn2 | 1 | 9 Au at 2.66–2.98 Å |
| Zn3 | 1 | 9 Au at 2.66–2.97 Å |
| Zn4 | 1 | 9 Au at 2.63–2.96 Å |
| Zn5 | 1 | 9 Au at 2.64–2.91 Å |
| Zn6 | 1 | 9 Au at 2.65–3.00 Å |
| Zn7 | 1 | 9 Au at 2.68–2.91 Å |
| Zn8 | 1 | 9 Au at 2.65–2.97 Å |
| Zn9 | 1 | 9 Au at 2.64–2.99 Å |
| Zn10 | 1 | 9 Au at 2.65–2.98 Å |
| Zn11 | 1 | 9 Au at 2.66–2.91 Å |
| Zn12 | 1 | 9 Au at 2.66–2.95 Å |
| Ag1 | 1 | 9 Au at 2.84–3.21 Å |
| Ag2 | 1 | 9 Au at 2.84–3.10 Å |
| Ag3 | 1 | 9 Au at 2.84–3.17 Å |
| Au1 | 1 | 3 Zn at 2.65–2.97 Å; 7 Au at 2.86–2.99 Å; 1 Na at 2.92 Å; 1 Tl at 2.99 Å |
| Au2 | 1 | 3 Zn at 2.66–2.91 Å; 7 Au at 2.88–2.96 Å; 1 Na at 2.90 Å; 1 Hg at 3.04 Å |
| Au3 | 1 | 3 Zn at 2.63–2.99 Å; 7 Au at 2.87–3.01 Å; 1 Hg at 2.91 Å; 1 Na at 2.94 Å |
| Au4 | 1 | 3 Zn at 2.65–3.00 Å; 7 Au at 2.87–3.01 Å; 1 Tl at 2.93 Å; 1 Ag at 2.98 Å |
| Au5 | 1 | 4 Zn at 2.70–2.84 Å; 5 Au at 2.89–3.06 Å; 1 Hg at 3.03 Å; 2 Na at 3.08–3.15 Å; 1 Tl at 3.16 Å |
| Au6 | 1 | 4 Zn at 2.70–2.80 Å; 5 Au at 2.89–3.12 Å; 1 Tl at 3.05 Å; 1 Hg at 3.09 Å; 1 Ag at 3.13 Å; 1 Na at 3.19 Å |
| Au7 | 1 | 2 Zn at 2.66–2.69 Å; 7 Au at 2.89–3.06 Å; 1 Na at 2.91 Å; 1 Hg at 2.95 Å; 1 Tl at 3.09 Å |
| Au8 | 1 | 2 Zn at 2.64–2.72 Å; 7 Au at 2.88–3.16 Å; 1 Na at 2.95 Å; 1 Tl at 2.97 Å; 1 Hg at 3.07 Å |
| Au9 | 1 | 4 Zn at 2.67–2.78 Å; 5 Au at 2.90–3.11 Å; 2 Na at 3.10–3.19 Å; 1 Hg at 3.10 Å; 1 Tl at 3.20 Å |
| Au10 | 1 | 4 Zn at 2.69–2.82 Å; 5 Au at 2.87–3.15 Å; 2 Na at 3.04–3.15 Å; 1 Tl at 3.08 Å; 1 Hg at 3.12 Å |
| Au11 | 1 | 2 Zn at 2.67–2.69 Å; 7 Au at 2.87–3.06 Å; 2 Na at 2.95–3.06 Å; 1 Hg at 2.98 Å |
| Au12 | 1 | 2 Zn at 2.67–2.69 Å; 7 Au at 2.86–3.06 Å; 1 Ag at 2.93 Å; 1 Tl at 2.94 Å; 1 Na at 2.99 Å |
| Au13 | 1 | 3 Zn at 2.64–2.95 Å; 7 Au at 2.88–3.01 Å; 1 Ag at 2.88 Å; 1 Tl at 2.96 Å |
| Au14 | 1 | 3 Zn at 2.65–2.97 Å; 7 Au at 2.86–2.99 Å; 1 Na at 2.91 Å; 1 Hg at 2.98 Å |
| Au15 | 1 | 3 Zn at 2.67–2.96 Å; 7 Au at 2.87–2.99 Å; 1 Na at 2.89 Å; 1 Hg at 2.90 Å |
| Au16 | 1 | 3 Zn at 2.64–2.98 Å; 7 Au at 2.88–3.01 Å; 1 Na at 2.95 Å; 1 Tl at 2.96 Å |
| Au17 | 1 | 4 Zn at 2.68–2.80 Å; 5 Au at 2.88–3.13 Å; 1 Hg at 2.98 Å; 1 Na at 3.13 Å; 1 Tl at 3.18 Å; 1 Ag at 3.21 Å |
| Au18 | 1 | 4 Zn at 2.69–2.80 Å; 5 Au at 2.90–3.13 Å; 2 Ag at 2.98–3.01 Å; 1 Na at 3.08 Å; 1 Hg at 3.09 Å |
| Au19 | 1 | 2 Zn at 2.65–2.66 Å; 7 Au at 2.91–3.01 Å; 1 Na at 2.94 Å; 1 Hg at 2.95 Å; 1 Tl at 3.11 Å |
| Au20 | 1 | 2 Zn at 2.65–2.72 Å; 7 Au at 2.91–3.12 Å; 1 Tl at 2.94 Å; 1 Ag at 2.95 Å; 1 Hg at 3.08 Å |
| Au21 | 1 | 4 Zn at 2.70–2.81 Å; 5 Au at 2.84–3.10 Å; 1 Na at 3.00 Å; 1 Hg at 3.04 Å; 2 Ag at 3.09–3.10 Å |
| Au22 | 1 | 4 Zn at 2.71–2.90 Å; 5 Au at 2.88–3.11 Å; 2 Ag at 2.93–3.03 Å; 1 Na at 3.06 Å; 1 Hg at 3.08 Å |
| Au23 | 1 | 2 Zn at 2.66–2.68 Å; 7 Au at 2.88–3.04 Å; 1 Na at 2.89 Å; 1 Hg at 2.97 Å; 1 Ag at 3.04 Å |
| Au24 | 1 | 2 Zn at 2.67–2.68 Å; 7 Au at 2.87–3.15 Å; 2 Na at 2.94–3.03 Å; 1 Tl at 2.98 Å |
| Au25 | 1 | 3 Zn at 2.66–2.96 Å; 7 Au at 2.83–3.01 Å; 2 Ag at 2.84–2.89 Å |
| Au26 | 1 | 3 Zn at 2.66–2.91 Å; 7 Au at 2.90–2.95 Å; 1 Na at 2.90 Å; 1 Hg at 2.96 Å |
| Au27 | 1 | 3 Zn at 2.67–2.91 Å; 7 Au at 2.87–3.00 Å; 1 Hg at 2.90 Å; 1 Na at 2.94 Å |
| Au28 | 1 | 3 Zn at 2.68–2.98 Å; 2 Ag at 2.84–2.87 Å; 7 Au at 2.84–2.95 Å |
| Au29 | 1 | 4 Zn at 2.72–2.90 Å; 5 Au at 2.83–3.13 Å; 1 Hg at 2.96 Å; 1 Na at 3.01 Å; 2 Ag at 3.06–3.08 Å |
| Au30 | 1 | 4 Zn at 2.68–2.75 Å; 5 Au at 2.90–3.16 Å; 1 Tl at 3.08 Å; 2 Na at 3.12–3.17 Å; 1 Hg at 3.16 Å |
| Au31 | 1 | 2 Zn at 2.66–2.67 Å; 7 Au at 2.87–3.05 Å; 1 Na at 2.91 Å; 1 Hg at 2.93 Å; 1 Ag at 3.03 Å |
| Au32 | 1 | 2 Zn at 2.66–2.70 Å; 2 Ag at 2.86 Å; 7 Au at 2.87–3.02 Å; 1 Hg at 3.09 Å |
| Au33 | 1 | 4 Zn at 2.68–2.83 Å; 5 Au at 2.88–3.06 Å; 1 Hg at 3.06 Å; 1 Na at 3.09 Å; 1 Ag at 3.17 Å; 1 Tl at 3.19 Å |
| Au34 | 1 | 4 Zn at 2.68–2.74 Å; 5 Au at 2.87–3.10 Å; 1 Ag at 3.04 Å; 1 Tl at 3.10 Å; 1 Hg at 3.12 Å; 1 Na at 3.21 Å |
| Au35 | 1 | 2 Zn at 2.66–2.71 Å; 7 Au at 2.86–3.06 Å; 1 Na at 2.90 Å; 1 Hg at 2.96 Å; 1 Ag at 3.05 Å |
| Au36 | 1 | 2 Zn at 2.69–2.70 Å; 2 Ag at 2.84–2.90 Å; 7 Au at 2.88–3.00 Å; 1 Na at 3.03 Å |
| Hg1 | 1 | 9 Au at 2.91–3.09 Å |
| Hg2 | 1 | 9 Au at 2.90–3.12 Å |
| Hg3 | 1 | 9 Au at 2.90–3.16 Å |
| Tl1 | 1 | 9 Au at 2.93–3.19 Å |
| Tl2 | 1 | 9 Au at 2.94–3.20 Å |

Its holes are made in a supercell of 60 atoms, in which a hole's images lie at least 9.7 Å away. It has no gap, so the electron stays in the cell, at the Fermi level.

A hole in Na3's 1s shell, on a 4×3×3 mesh. The settings with the hole are below, and then the last cycles without it and with it.

```
ENCUT = 450
LREAL = Auto
NBANDS = 340
ISMEAR = 0
SIGMA = 0.1
NELECT = 626.0
METAGGA = R2SCAN
ICORELEVEL = 2
CLNT = 1
CLN = 1
CLL = 0
CLZ = 1

       N       E                     dE             d eps       ncg     rms          rms(c)
DAV:   7    -0.227065056726E+04   -0.25285E-03   -0.19983E-03 13845   0.222E-01    0.445E-02
DAV:   8    -0.227065057672E+04   -0.94623E-05   -0.44832E-04 11595   0.526E-02
   1 F= -.22706506E+04 E0= -.22706216E+04  d E =-.580239E-01
the core state eigenenergies are
   1-  1s  -1040.5132  2s    -49.7877

       N       E                     dE             d eps       ncg     rms          rms(c)
DAV:  11    -0.245269793391E+04    0.11421E-03   -0.58062E-04 15645   0.863E-02    0.498E-02
DAV:  12    -0.245269794274E+04   -0.88327E-05   -0.22128E-04 10470   0.392E-02
   1 F= -.24526979E+04 E0= -.24526626E+04  d E =-.706396E-01
```

The transitions use 900 bands on a 4×4×4 mesh, and are amplified 40000 times. These are VASP's rows round the strongest, with the energy in eV on its own scale and ε₂ along xx, yy and zz, cut of the off-diagonal columns, which aren't used:

```
   1050.813159764491      0.183938722895      0.125905963658      0.150553928626
   1050.838214941605      0.175270556395      0.143758582180      0.156528506829
   1050.863270118720      0.171790144632      0.160808883953      0.161613703099
   1050.888325295834      0.172834743886      0.170364926635      0.158823665302
   1050.913380472948      0.181747917877      0.180119128012      0.151091662676
   1050.938435650063      0.199507934206      0.199505603771      0.153032694718
   1050.963490827177      0.209064258531      0.212036980949      0.167406919184
   1050.988546004291      0.193971848802      0.191478878535      0.167872483603
   1051.013601181406      0.169859656008      0.152308626172      0.143895609565
   1051.038656358520      0.160596798019      0.131931898962      0.124063668260
   1051.063711535635      0.162636398521      0.138949284158      0.126080344592
   1051.088766712749      0.158827570591      0.158257942471      0.136337395521
   1051.113821889864      0.144960678368      0.175510755282      0.143344677655
```

In the strongest row the mean of xx, yy and zz is 0.196, so before any further broadening σ = 1051.0 eV × (0.196/40000) × 1028 Å³/(ħc = 1973.3 eV Å) = 0.268 Mb, as 1 Å² is 100 Mb. The table's scale differs from the bands' by a constant, and on theirs that row is at 17.22 eV.

With the PAW file's arbitrary constant, the hole changes the energy by (-2452.663) − (-2270.622) = -182.041 eV, and the lowest empty level is at 7.379 eV, with the Fermi level at 7.386. So on the scale with that constant, which isn't the photon's energy, the transitions begin at -182.048 eV. This site stands for Na3.

A hole in Na4's 1s shell, on a 4×3×3 mesh. The settings with the hole are below, and then the last cycles without it and with it.

```
ENCUT = 450
LREAL = Auto
NBANDS = 340
ISMEAR = 0
SIGMA = 0.1
NELECT = 626.0
METAGGA = R2SCAN
ICORELEVEL = 2
CLNT = 1
CLN = 1
CLL = 0
CLZ = 1

       N       E                     dE             d eps       ncg     rms          rms(c)
DAV:   7    -0.227065539066E+04   -0.24858E-03   -0.19662E-03 13905   0.221E-01    0.439E-02
DAV:   8    -0.227065540118E+04   -0.10525E-04   -0.44662E-04 11580   0.518E-02
   1 F= -.22706554E+04 E0= -.22706264E+04  d E =-.580258E-01
the core state eigenenergies are
   1-  1s  -1040.6262  2s    -49.9008

       N       E                     dE             d eps       ncg     rms          rms(c)
DAV:  11    -0.245258130483E+04    0.86551E-04   -0.26283E-04 10755   0.694E-02    0.432E-02
DAV:  12    -0.245258132475E+04   -0.19922E-04   -0.17777E-04  9495   0.427E-02
   1 F= -.24525813E+04 E0= -.24525457E+04  d E =-.712320E-01
```

The transitions use 900 bands on a 4×4×4 mesh, and are amplified 40000 times. These are VASP's rows round the strongest, with the energy in eV on its own scale and ε₂ along xx, yy and zz, cut of the off-diagonal columns, which aren't used:

```
   1050.152174232103      0.190894114784      0.168932854220      0.165099923053
   1050.177243141868      0.232587147928      0.172515104794      0.173265949066
   1050.202312051633      0.255094446702      0.179100112959      0.172022476104
   1050.227380961398      0.244376752617      0.189329879089      0.171360997394
   1050.252449871163      0.212052424733      0.204911085258      0.182444639765
   1050.277518780927      0.188879388074      0.225323020078      0.200068661960
   1050.302587690692      0.184308529747      0.230369344170      0.207207431822
   1050.327656600457      0.188402740905      0.212209293834      0.196854811686
   1050.352725510222      0.195579688111      0.195625509963      0.180017950644
   1050.377794419987      0.202167945360      0.192028570023      0.174031052613
   1050.402863329752      0.203172877660      0.187002626080      0.186114854352
   1050.427932239517      0.200654502262      0.176679283375      0.199985434349
   1050.453001149281      0.202731335528      0.169649536117      0.192926204235
```

In the strongest row the mean of xx, yy and zz is 0.207, so before any further broadening σ = 1050.3 eV × (0.207/40000) × 1028 Å³/(ħc = 1973.3 eV Å) = 0.283 Mb, as 1 Å² is 100 Mb. The table's scale differs from the bands' by a constant, and on theirs that row is at 16.55 eV.

With the PAW file's arbitrary constant, the hole changes the energy by (-2452.546) − (-2270.626) = -181.919 eV, and the lowest empty level is at 7.381 eV, with the Fermi level at 7.385. So on the scale with that constant, which isn't the photon's energy, the transitions begin at -181.923 eV. This site stands for Na1, Na2, Na4.

A hole in Zn11's 1s shell, on a 4×3×3 mesh. The settings with the hole are below, and then the last cycles without it and with it.

```
ENCUT = 450
LREAL = Auto
NBANDS = 337
ISMEAR = 0
SIGMA = 0.1
METAGGA = R2SCAN
ICORELEVEL = 2
CLNT = 2
CLN = 1
CLL = 0
CLZ = 1
NELECT = 620.0

       N       E                     dE             d eps       ncg     rms          rms(c)
DAV:   7    -0.227071946845E+04   -0.11253E-03   -0.10465E-03 14460   0.149E-01    0.437E-02
DAV:   8    -0.227071943902E+04    0.29429E-04   -0.83181E-05  7500   0.546E-02
   1 F= -.22707194E+04 E0= -.22706904E+04  d E =-.580822E-01
the core state eigenenergies are
   5-  1s  -9578.7114  2s  -1168.8349  2p  -1015.7554  3s   -127.4790  3p    -80.8633

       N       E                     dE             d eps       ncg     rms          rms(c)
DAV:  10    -0.236499258981E+04   -0.22777E-04   -0.61227E-04 13935   0.861E-02    0.851E-02
DAV:  11    -0.236499257294E+04    0.16866E-04   -0.13021E-04  8505   0.573E-02
   1 F= -.23649926E+04 E0= -.23649580E+04  d E =-.691215E-01
```

The transitions use 900 bands on a 4×4×4 mesh, and are amplified 4e+06 times. These are VASP's rows round the strongest, with the energy in eV on its own scale and ε₂ along xx, yy and zz, cut of the off-diagonal columns, which aren't used:

```
   9540.998808560527      0.454422428743      0.472649160986      0.341653546618
   9541.022845008180      0.475715307116      0.432179504738      0.373017935351
   9541.046881455833      0.469614545746      0.375763059780      0.423534919600
   9541.070917903486      0.444690596746      0.360937578277      0.483146693263
   9541.094954351140      0.427725728191      0.386841929552      0.529593285376
   9541.118990798792      0.421006754977      0.426910831899      0.557138177340
   9541.143027246444      0.403848683511      0.469706921613      0.568247569041
   9541.167063694098      0.374252211994      0.504183984448      0.549337562520
   9541.191100141750      0.341187482429      0.498632799283      0.487260110750
   9541.215136589402      0.310378232394      0.443388203357      0.405354206688
   9541.239173037056      0.297127713434      0.388414381494      0.349737306128
   9541.263209484709      0.308897453307      0.364194280620      0.329961021325
   9541.287245932363      0.329388260021      0.343386623381      0.316600513497
```

In the strongest row the mean of xx, yy and zz is 0.481, so before any further broadening σ = 9541.1 eV × (0.481/4e+06) × 1028 Å³/(ħc = 1973.3 eV Å) = 0.0597 Mb, as 1 Å² is 100 Mb. The table's scale differs from the bands' by a constant, and on theirs that row is at 16.20 eV.

With the PAW file's arbitrary constant, the hole changes the energy by (-2364.958) − (-2270.690) = -94.268 eV, and the lowest empty level is at 7.415 eV, with the Fermi level at 7.425. So on the scale with that constant, which isn't the photon's energy, the transitions begin at -94.278 eV. This site stands for Zn1, Zn2, Zn3, Zn4, Zn5, Zn6, Zn7, Zn8, Zn9, Zn10, Zn11, Zn12.

A hole in Ag1's 1s shell, on a 4×3×3 mesh. The settings with the hole are below, and then the last cycles without it and with it.

```
ENCUT = 450
LREAL = Auto
NBANDS = 341
ISMEAR = 0
SIGMA = 0.1
NELECT = 628.0
METAGGA = R2SCAN
ICORELEVEL = 2
CLNT = 3
CLN = 1
CLL = 0
CLZ = 1

       N       E                     dE             d eps       ncg     rms          rms(c)
DAV:   8    -0.226859051373E+04   -0.87812E-04   -0.12194E-03 18855   0.192E-01    0.395E-02
DAV:   9    -0.226859054230E+04   -0.28570E-04   -0.13639E-04  8820   0.711E-02
   1 F= -.22685905E+04 E0= -.22685615E+04  d E =-.580662E-01
the core state eigenenergies are
  17-  1s -25425.0321  2s  -3758.5449  2p  -3376.2078  3s   -691.3211  3p   -564.4894
       3d   -364.4281

       N       E                     dE             d eps       ncg     rms          rms(c)
DAV:  10    -0.225385489388E+04   -0.82772E-04   -0.45375E-04 14175   0.891E-02    0.534E-02
DAV:  11    -0.225385494040E+04   -0.46515E-04   -0.92461E-05  7725   0.461E-02
   1 F= -.22538549E+04 E0= -.22538196E+04  d E =-.706137E-01
```

The transitions use 900 bands on a 4×4×4 mesh, and are amplified 2e+07 times. These are VASP's rows round the strongest, with the energy in eV on its own scale and ε₂ along xx, yy and zz, cut of the off-diagonal columns, which aren't used:

```
  25338.178487367193      0.268843163998      0.223534823706      0.195515400267
  25338.204032677153      0.273012460573      0.253348674325      0.188165306042
  25338.229577987116      0.235559659708      0.256733006225      0.181005430261
  25338.255123297080      0.186438820174      0.241330367388      0.192172838571
  25338.280668607040      0.170325346532      0.240228793400      0.224888316894
  25338.306213917003      0.189228859985      0.259377275505      0.257925676059
  25338.331759226967      0.212743397320      0.267544699085      0.265467770489
  25338.357304536930      0.213016517986      0.243191364725      0.243399670877
  25338.382849846890      0.189132174936      0.209636204943      0.211176347218
  25338.408395156854      0.163122618410      0.206448450507      0.184407676719
  25338.433940466817      0.157955827608      0.235482190551      0.166965353620
  25338.459485776777      0.173358395105      0.257759895162      0.158739010247
  25338.485031086740      0.186235150535      0.246841269730      0.158381567495
```

In the strongest row the mean of xx, yy and zz is 0.249, so before any further broadening σ = 25338.3 eV × (0.249/2e+07) × 1028 Å³/(ħc = 1973.3 eV Å) = 0.0164 Mb, as 1 Å² is 100 Mb. The table's scale differs from the bands' by a constant, and on theirs that row is at 16.61 eV.

With the PAW file's arbitrary constant, the hole changes the energy by (-2253.820) − (-2268.562) = 14.742 eV, and the lowest empty level is at 7.345 eV, with the Fermi level at 7.359. So on the scale with that constant, which isn't the photon's energy, the transitions begin at 14.727 eV. This site stands for Ag1, Ag3.

A hole in Ag2's 1s shell, on a 4×3×3 mesh. The settings with the hole are below, and then the last cycles without it and with it.

```
ENCUT = 450
LREAL = Auto
NBANDS = 341
ISMEAR = 0
SIGMA = 0.1
NELECT = 628.0
METAGGA = R2SCAN
ICORELEVEL = 2
CLNT = 3
CLN = 1
CLL = 0
CLZ = 1

       N       E                     dE             d eps       ncg     rms          rms(c)
DAV:   8    -0.226858703674E+04   -0.13268E-03   -0.17864E-03 19770   0.212E-01    0.412E-02
DAV:   9    -0.226858706389E+04   -0.27145E-04   -0.14694E-04  8775   0.114E-01
   1 F= -.22685871E+04 E0= -.22685580E+04  d E =-.580338E-01
the core state eigenenergies are
  17-  1s -25424.9446  2s  -3758.4566  2p  -3376.1198  3s   -691.2294  3p   -564.3977
       3d   -364.3367

       N       E                     dE             d eps       ncg     rms          rms(c)
DAV:   9    -0.225390842618E+04   -0.23109E-03   -0.10932E-03 13995   0.109E-01    0.952E-02
DAV:  10    -0.225390844935E+04   -0.23175E-04   -0.56499E-04 15450   0.964E-02
   1 F= -.22539084E+04 E0= -.22538729E+04  d E =-.710373E-01
```

The transitions use 900 bands on a 4×4×4 mesh, and are amplified 2e+07 times. These are VASP's rows round the strongest, with the energy in eV on its own scale and ε₂ along xx, yy and zz, cut of the off-diagonal columns, which aren't used:

```
  25339.449191152769      0.124925642887      0.157328600728      0.132635981817
  25339.474736908840      0.131199980848      0.164124029776      0.118386311966
  25339.500282664907      0.159592976759      0.169854936907      0.123891045797
  25339.525828420974      0.199271270740      0.181151464010      0.141503609072
  25339.551374177041      0.233379717313      0.210165617797      0.162434240785
  25339.576919933112      0.247803580320      0.249621504698      0.183653736754
  25339.602465689179      0.239678988493      0.270104502901      0.200320600027
  25339.628011445246      0.215734467025      0.249496360806      0.206614597543
  25339.653557201313      0.195854872831      0.205807510351      0.215345806124
  25339.679102957383      0.192158034373      0.173018981481      0.230108513673
  25339.704648713450      0.188107675677      0.159137718439      0.227123970266
  25339.730194469517      0.175069915616      0.158476367636      0.198778026396
  25339.755740225584      0.168894805795      0.166756018992      0.163981413657
```

In the strongest row the mean of xx, yy and zz is 0.237, so before any further broadening σ = 25339.6 eV × (0.237/2e+07) × 1028 Å³/(ħc = 1973.3 eV Å) = 0.0156 Mb, as 1 Å² is 100 Mb. The table's scale differs from the bands' by a constant, and on theirs that row is at 17.88 eV.

With the PAW file's arbitrary constant, the hole changes the energy by (-2253.873) − (-2268.558) = 14.685 eV, and the lowest empty level is at 7.356 eV, with the Fermi level at 7.361. So on the scale with that constant, which isn't the photon's energy, the transitions begin at 14.680 eV. This site stands for Ag2.

## ZnAu3, a competing phase

Within 0.02 Å its space group is Cmce, and its cell of 16 atoms has these vectors in Å, which fix x, y and z: a₁ = (0.0000, 0.0000, -5.6039); a₂ = (0.0000, -5.6171, 0.0000); a₃ = (-8.3291, 2.8086, 0.0000). Each atom's number in VASP's tables for this cell (a supercell has its own), its site and its fractional coordinates are:

```
  1 Zn1   0.50000 0.13628 0.27256
  2 Zn1   0.50000 0.86372 0.72744
  3 Zn1   0.00000 0.63628 0.27256
  4 Zn1   0.00000 0.36372 0.72744
  5 Au1   0.31861 0.81956 0.00000
  6 Au1   0.18139 0.31956 0.00000
  7 Au1   0.81861 0.68044 0.00000
  8 Au2   0.00000 0.88092 0.76184
  9 Au3   0.75000 0.00359 0.50000
 10 Au2   0.50000 0.38092 0.76184
 11 Au3   0.25000 0.99641 0.50000
 12 Au1   0.68139 0.18044 0.00000
 13 Au2   0.00000 0.11908 0.23816
 14 Au2   0.50000 0.61908 0.23816
 15 Au3   0.25000 0.49641 0.50000
 16 Au3   0.75000 0.50359 0.50000
```

| Site | Atoms in the cell | Neighbours (within 1.2 times either atom's nearest, as they are or scaled by covalent radii, with no atom but hydrogen between; a cation among anions lists only those) |
| --- | --- | --- |
| Zn1 | 4 | 10 Au at 2.69–2.82 Å |
| Au1 | 4 | 2 Zn at 2.69 Å; 9 Au at 2.85–2.91 Å |
| Au2 | 4 | 4 Zn at 2.82–2.82 Å; 8 Au at 2.85–2.96 Å |
| Au3 | 4 | 4 Zn at 2.73–2.75 Å; 8 Au at 2.80–2.96 Å |

Its holes are made in a supercell of 64 atoms, in which a hole's images lie at least 10.4 Å away. It has no gap, so the electron stays in the cell, at the Fermi level.

A hole in Zn1's 1s shell, on a 4×4×3 mesh. The settings with the hole are below, and then the last cycles without it and with it.

```
ENCUT = 450
LREAL = Auto
NBANDS = 389
ISMEAR = 0
SIGMA = 0.1
METAGGA = R2SCAN
ICORELEVEL = 2
CLNT = 1
CLN = 1
CLL = 0
CLZ = 1
NELECT = 721.0

       N       E                     dE             d eps       ncg     rms          rms(c)
DAV:   7    -0.258056764818E+04   -0.67525E-04   -0.34935E-04 12300   0.865E-02    0.285E-02
DAV:   8    -0.258056764306E+04    0.51121E-05   -0.57005E-05  7180   0.657E-02
   1 F= -.25805676E+04 E0= -.25805346E+04  d E =-.661164E-01
the core state eigenenergies are
   1-  1s  -9577.8063  2s  -1167.9215  2p  -1014.8424  3s   -126.5811  3p    -79.9670

       N       E                     dE             d eps       ncg     rms          rms(c)
DAV:   9    -0.267477794371E+04   -0.18329E-03   -0.15075E-03 18790   0.991E-02    0.124E-01
DAV:  10    -0.267477793306E+04    0.10647E-04   -0.35980E-04 12130   0.866E-02
   1 F= -.26747779E+04 E0= -.26747374E+04  d E =-.810354E-01
```

The transitions use 960 bands on a 4×4×4 mesh, and are amplified 4e+06 times. These are VASP's rows round the strongest, with the energy in eV on its own scale and ε₂ along xx, yy and zz, cut of the off-diagonal columns, which aren't used:

```
   9541.039241293343      0.316240130224      0.183530439618      0.356020059266
   9541.063298446265      0.326039839448      0.214222305823      0.363600492355
   9541.087355599186      0.372907660318      0.296956358860      0.369370360794
   9541.111412752107      0.429213529508      0.441385437126      0.396296247105
   9541.135469905028      0.482868915920      0.605051903495      0.478409468920
   9541.159527057949      0.558487667117      0.686317377963      0.597572294843
   9541.183584210870      0.658289840952      0.640979985139      0.681088602111
   9541.207641363791      0.721455604899      0.542236166516      0.677053816118
   9541.231698516713      0.694346909406      0.460939491264      0.607800851529
   9541.255755669634      0.590697621163      0.397096510321      0.531575662503
   9541.279812822553      0.458938397425      0.347232206539      0.474706027615
   9541.303869975474      0.341117651866      0.319452554631      0.412691311043
   9541.327927128395      0.260308960379      0.304274654981      0.318488654184
```

In the strongest row the mean of xx, yy and zz is 0.66, so before any further broadening σ = 9541.2 eV × (0.66/4e+06) × 1049 Å³/(ħc = 1973.3 eV Å) = 0.0837 Mb, as 1 Å² is 100 Mb. The table's scale differs from the bands' by a constant, and on theirs that row is at 16.24 eV.

With the PAW file's arbitrary constant, the hole changes the energy by (-2674.737) − (-2580.535) = -94.203 eV, and the lowest empty level is at 8.336 eV, with the Fermi level at 8.331. So on the scale with that constant, which isn't the photon's energy, the transitions begin at -94.197 eV. This site stands for Zn1.

## Zn3Au5, a competing phase

Within 0.02 Å its space group is Ibam, and its cell of 64 atoms has these vectors in Å, which fix x, y and z: a₁ = (-5.4971, 0.0000, 0.0000); a₂ = (0.0000, 10.9845, 0.0000); a₃ = (2.7486, -5.4922, -16.9274). Each atom's number in VASP's tables for this cell (a supercell has its own), its site and its fractional coordinates are:

```
  1 Zn1   0.40194 0.33378 0.37554
  2 Zn1   0.59806 0.66622 0.62446
  3 Zn1   0.97360 0.04175 0.37554
  4 Zn1   0.09806 0.45825 0.62446
  5 Zn1   0.02640 0.95825 0.62446
  6 Zn1   0.90194 0.54175 0.37554
  7 Zn1   0.52640 0.16622 0.62446
  8 Zn1   0.47360 0.83379 0.37554
  9 Zn2   0.35853 0.42220 0.12697
 10 Zn2   0.64147 0.57780 0.87303
 11 Zn2   0.76844 0.70477 0.12697
 12 Zn2   0.14147 0.79523 0.87303
 13 Zn2   0.23156 0.29523 0.87303
 14 Zn2   0.85853 0.20477 0.12697
 15 Zn2   0.73156 0.07780 0.87303
 16 Zn2   0.26844 0.92220 0.12697
 17 Zn3   0.12378 0.62378 0.24756
 18 Zn3   0.87622 0.37622 0.75244
 19 Zn3   0.37622 0.87622 0.75244
 20 Zn3   0.62378 0.12378 0.24756
 21 Zn4   0.50000 0.00000 0.00000
 22 Zn4   0.00000 0.50000 0.00000
 23 Zn5   0.75000 0.25000 0.50000
 24 Zn5   0.25000 0.75000 0.50000
 25 Au1   0.13091 0.38308 0.25005
 26 Au1   0.86909 0.61692 0.74995
 27 Au1   0.11915 0.86697 0.25005
 28 Au1   0.36909 0.63303 0.74995
 29 Au1   0.88085 0.13303 0.74995
 30 Au1   0.63091 0.36697 0.25005
 31 Au1   0.38085 0.11692 0.74995
 32 Au1   0.61915 0.88308 0.25005
 33 Au2   0.35417 0.16530 0.12205
 34 Au2   0.64583 0.83470 0.87795
 35 Au2   0.76788 0.95675 0.12205
 36 Au2   0.14583 0.54325 0.87795
 37 Au2   0.23212 0.04325 0.87795
 38 Au2   0.85417 0.45675 0.12205
 39 Au2   0.73212 0.33470 0.87795
 40 Au2   0.26788 0.66530 0.12205
 41 Au3   0.59910 0.41103 0.62615
 42 Au3   0.40090 0.58897 0.37385
 43 Au3   0.02705 0.21512 0.62615
 44 Au3   0.90090 0.28489 0.37385
 45 Au3   0.97295 0.78489 0.37385
 46 Au3   0.09910 0.71512 0.62615
 47 Au3   0.47295 0.08897 0.37385
 48 Au3   0.52705 0.91103 0.62615
 49 Au4   0.05196 0.26049 0.00000
 50 Au4   0.94804 0.73951 0.00000
 51 Au4   0.44804 0.76049 0.00000
 52 Au4   0.55196 0.23951 0.00000
 53 Au5   0.12387 0.12387 0.24773
 54 Au5   0.87613 0.87613 0.75227
 55 Au5   0.37613 0.37613 0.75227
 56 Au5   0.62387 0.62387 0.24773
 57 Au6   0.25000 0.50904 0.50000
 58 Au6   0.75000 0.49096 0.50000
 59 Au6   0.25000 0.99096 0.50000
 60 Au6   0.75000 0.00904 0.50000
 61 Au7   0.00000 0.00000 0.00000
 62 Au7   0.50000 0.50000 0.00000
 63 Au8   0.25000 0.25000 0.50000
 64 Au8   0.75000 0.75000 0.50000
```

| Site | Atoms in the cell | Neighbours (within 1.2 times either atom's nearest, as they are or scaled by covalent radii, with no atom but hydrogen between; a cation among anions lists only those) |
| --- | --- | --- |
| Zn1 | 8 | 10 Au at 2.71–2.94 Å |
| Zn2 | 8 | 10 Au at 2.71–2.89 Å |
| Zn3 | 4 | 8 Au at 2.66–2.75 Å |
| Zn4 | 2 | 8 Au at 2.62–2.75 Å |
| Zn5 | 2 | 8 Au at 2.65–2.75 Å |
| Au1 | 8 | 5 Zn at 2.66–2.86 Å; 7 Au at 2.75–3.17 Å |
| Au2 | 8 | 6 Zn at 2.62–2.80 Å; 7 Au at 2.86–3.23 Å |
| Au3 | 8 | 6 Zn at 2.66–2.81 Å; 7 Au at 2.86–3.19 Å |
| Au4 | 4 | 5 Zn at 2.65–2.89 Å; 7 Au at 2.76–3.00 Å |
| Au5 | 4 | 6 Zn at 2.75–2.94 Å; 6 Au at 2.84–2.90 Å |
| Au6 | 4 | 5 Zn at 2.65–2.83 Å; 7 Au at 2.76–3.19 Å |
| Au7 | 2 | 6 Zn at 2.75–2.88 Å; 6 Au at 2.86–2.88 Å |
| Au8 | 2 | 6 Zn at 2.75–2.90 Å; 6 Au at 2.85–2.86 Å |

Its holes are made in a supercell of 128 atoms, in which a hole's images lie at least 11.0 Å away. It has no gap, so the electron stays in the cell, at the Fermi level.

A hole in Zn1's 1s shell, on a 3×3×2 mesh. The settings with the hole are below, and then the last cycles without it and with it.

```
ENCUT = 450
LREAL = Auto
NBANDS = 786
ISMEAR = 0
SIGMA = 0.1
METAGGA = R2SCAN
ICORELEVEL = 2
CLNT = 1
CLN = 1
CLL = 0
CLZ = 1
NELECT = 1457.0

       N       E                     dE             d eps       ncg     rms          rms(c)
DAV:   8    -0.449912893227E+04   -0.50952E-03   -0.55413E-03 21675   0.328E-01    0.104E-01
DAV:   9    -0.449912885179E+04    0.80485E-04   -0.57420E-04 11895   0.102E-01
   1 F= -.44991289E+04 E0= -.44990603E+04  d E =-.137078E+00
the core state eigenenergies are
   1-  1s  -9578.4137  2s  -1168.5192  2p  -1015.4409  3s   -127.1810  3p    -80.5668

       N       E                     dE             d eps       ncg     rms          rms(c)
DAV:  10    -0.459332574319E+04   -0.93129E-03   -0.70600E-03 16665   0.151E-01    0.131E-01
DAV:  11    -0.459332568369E+04    0.59495E-04   -0.76541E-04 12630   0.167E-01
   1 F= -.45933257E+04 E0= -.45932550E+04  d E =-.141450E+00
```

Further known sources of error: the form of the fit or interpolation.
